# Ordering by a cluster expansion and Monte Carlo: BaSr2Br3Cl3

DFT here is VASP in r²SCAN+rVV10.

## The cells

The lattice of BaSr2Br3Cl3 (F3), in its primitive cell (Å, degrees and fractional coordinates), with the shared sites' fillings Cl 0.5, Br 0.5; Sr 0.667, Ba 0.333
P-62m; a 8.019, b 8.019, c 4.612, α 90.0, β 90.0, γ 120.0
Cl/Br 0.257 0.000 0.500
Cl/Br 0.743 0.743 0.500
Cl/Br 0.000 0.257 0.500
Cl/Br 0.000 0.594 0.000
Cl/Br 0.594 0.000 0.000
Cl/Br 0.406 0.406 0.000
Sr/Ba 0.000 0.000 0.000
Sr/Ba 0.667 0.333 0.500
Sr/Ba 0.333 0.667 0.500

The last line of VASP's OSZICAR on the fine mesh, in eV for the primitive cell
F3-11, 36 atoms: 1 F= -.58984517E+03 E0= -.58984517E+03  d E =-.333933E-35
O3, 18 atoms: 1 F= -.29475866E+03 E0= -.29475866E+03  d E =-.120139E-32
O4, 9 atoms: 1 F= -.14737736E+03 E0= -.14737736E+03  d E =-.537340E-12
F3-223, 36 atoms: 1 F= -.58949533E+03 E0= -.58949533E+03  d E =-.699295E-27
O6, 18 atoms: 1 F= -.29474763E+03 E0= -.29474763E+03  d E =-.696866E-32
O7, 18 atoms: 1 F= -.29472418E+03 E0= -.29472418E+03  d E =-.157044E-27
F3-307, 36 atoms: 1 F= -.58934525E+03 E0= -.58934525E+03  d E =-.283308E-18
O9, 27 atoms: 1 F= -.44188455E+03 E0= -.44188455E+03  d E =-.418238E-23
O11, 27 atoms: 1 F= -.44181971E+03 E0= -.44181971E+03  d E =-.186776E-24
F3-547, 36 atoms: 1 F= -.58908968E+03 E0= -.58908968E+03  d E =-.130462E-32
O13, 9 atoms: 1 F= -.14726658E+03 E0= -.14726658E+03  d E =-.105097E-26
O14, 9 atoms: 1 F= -.14726472E+03 E0= -.14726472E+03  d E =-.182243E-18
O15, 18 atoms: 1 F= -.29452557E+03 E0= -.29452557E+03  d E =-.666711E-31
O16, 18 atoms: 1 F= -.29452295E+03 E0= -.29452295E+03  d E =-.290453E-34
O17, 18 atoms: 1 F= -.29451116E+03 E0= -.29451116E+03  d E =-.637845E-33
O18, 18 atoms: 1 F= -.29449787E+03 E0= -.29449787E+03  d E =-.140054E-30
O19, 18 atoms: 1 F= -.29447983E+03 E0= -.29447983E+03  d E =-.431447E-19
O20, 18 atoms: 1 F= -.29443672E+03 E0= -.29443672E+03  d E =-.224055E-35
O21, 18 atoms: 1 F= -.29443181E+03 E0= -.29443181E+03  d E =-.450189E-36
O22, 18 atoms: 1 F= -.29442495E+03 E0= -.29442495E+03  d E =-.172332E-26
O23, 18 atoms: 1 F= -.29442443E+03 E0= -.29442443E+03  d E =-.356795E-17
O24, 18 atoms: 1 F= -.29441516E+03 E0= -.29441516E+03  d E =-.127122E-22
O25, 18 atoms: 1 F= -.29441115E+03 E0= -.29441115E+03  d E =-.474284E-11
O26, 18 atoms: 1 F= -.29438992E+03 E0= -.29438992E+03  d E =-.107881E-16
O27, 18 atoms: 1 F= -.29438941E+03 E0= -.29438941E+03  d E =-.262403E-11
O28, 18 atoms: 1 F= -.29438435E+03 E0= -.29438435E+03  d E =-.145662E-25
O29, 18 atoms: 1 F= -.29438319E+03 E0= -.29438319E+03  d E =-.286380E-11
O30, 18 atoms: 1 F= -.29437213E+03 E0= -.29437213E+03  d E =-.469532E-24
O31, 18 atoms: 1 F= -.29436094E+03 E0= -.29436094E+03  d E =-.139014E-30
O32, 18 atoms: 1 F= -.29434630E+03 E0= -.29434630E+03  d E =-.792655E-24
O33, 18 atoms: 1 F= -.29434261E+03 E0= -.29434261E+03  d E =-.300024E-19
O34, 18 atoms: 1 F= -.29433349E+03 E0= -.29433349E+03  d E =-.196536E-16
O35, 18 atoms: 1 F= -.29431389E+03 E0= -.29431389E+03  d E =-.324684E-12
O36, 9 atoms: 1 F= -.14715106E+03 E0= -.14715106E+03  d E =-.170990E-16
O37, 18 atoms: 1 F= -.29429524E+03 E0= -.29429524E+03  d E =-.204156E-12
O38, 18 atoms: 1 F= -.29427873E+03 E0= -.29427873E+03  d E =-.755311E-23
O39, 18 atoms: 1 F= -.29427764E+03 E0= -.29427764E+03  d E =-.674135E-24
O40, 9 atoms: 1 F= -.14712389E+03 E0= -.14712389E+03  d E =-.104881E-24
O41, 18 atoms: 1 F= -.29424179E+03 E0= -.29424179E+03  d E =-.143801E-24
O42, 18 atoms: 1 F= -.29424074E+03 E0= -.29424074E+03  d E =-.228575E-29
O43, 18 atoms: 1 F= -.29423618E+03 E0= -.29423618E+03  d E =-.193893E-13
O44, 18 atoms: 1 F= -.29422660E+03 E0= -.29422660E+03  d E =-.171078E-18
O45, 18 atoms: 1 F= -.29421628E+03 E0= -.29421628E+03  d E =-.855987E-20
O46, 18 atoms: 1 F= -.29419225E+03 E0= -.29419225E+03  d E =-.198262E-32
O47, 18 atoms: 1 F= -.29418864E+03 E0= -.29418864E+03  d E =-.507059E-22
O48, 18 atoms: 1 F= -.29412308E+03 E0= -.29412308E+03  d E =-.110671E-26
O49, 18 atoms: 1 F= -.29410082E+03 E0= -.29410082E+03  d E =-.236823E-19
O50, 9 atoms: 1 F= -.14704209E+03 E0= -.14704209E+03  d E =-.503823E-25
O51, 18 atoms: 1 F= -.29406057E+03 E0= -.29406057E+03  d E =-.177914E-19
O52, 9 atoms: 1 F= -.14702681E+03 E0= -.14702681E+03  d E =-.145466E-24
O53, 18 atoms: 1 F= -.29404623E+03 E0= -.29404623E+03  d E =-.522599E-13
O54, 9 atoms: 1 F= -.14691985E+03 E0= -.14691985E+03  d E =-.877939E-27
O55, 9 atoms: 1 F= -.14669857E+03 E0= -.14669857E+03  d E =-.760601E-26

Orderings in DFT, in meV per atom from the lowest. Those without an earlier name are named O with their rank
| Ordering | Atoms | Space group | Volume (Å³/atom) | Gap in r²SCAN+rVV10 (eV) | DFT | Predicted with it left out |
| --- | --- | --- | --- | --- | --- | --- |
| F3-1 | 9 | P-6 | 28.11 | 4.673 | 0.00 | 1.04 |
| F3-11 | 36 | P1 | 28.15 | 4.689 | 1.95 | 1.08 |
| O3 | 18 | Pm | 28.25 | 4.406 | 11.06 | 11.86 |
| O4 | 9 | P-62m | 28.40 | 5.035 | 11.28 | 16.78 |
| F3-223 | 36 | P1 | 28.33 | 4.679 | 11.67 | 11.95 |
| O6 | 18 | Pm | 28.24 | 4.462 | 11.67 | 12.24 |
| O7 | 18 | P1 | 28.26 | 4.524 | 12.98 | 13.25 |
| F3-307 | 36 | P1 | 28.37 | 4.538 | 15.84 | 14.36 |
| O9 | 27 | P1 | 28.43 | 4.667 | 20.45 | 19.34 |
| F3-484 | 36 | P1 | 28.43 | 4.569 | 21.34 | 20.24 |
| O11 | 27 | P1 | 28.43 | 4.546 | 22.85 | 22.43 |
| F3-547 | 36 | P1 | 28.48 | 4.467 | 22.94 | 22.01 |
| O13 | 9 | Pm | 28.38 | 4.489 | 23.59 | 23.23 |
| O14 | 9 | Pm | 28.37 | 4.587 | 23.80 | 25.65 |
| O15 | 18 | Cm | 28.38 | 4.506 | 24.01 | 23.92 |
| O16 | 18 | Pm | 28.45 | 4.561 | 24.16 | 24.47 |
| O17 | 18 | Cm | 28.50 | 4.634 | 24.81 | 27.01 |
| O18 | 18 | Pm | 28.40 | 4.518 | 25.55 | 22.90 |
| O19 | 18 | P1 | 28.42 | 4.514 | 26.55 | 26.17 |
| O20 | 18 | Pm | 28.79 | 4.613 | 28.95 | 29.68 |
| O21 | 18 | Pm | 28.95 | 4.779 | 29.22 | 32.51 |
| O22 | 18 | P1 | 28.70 | 4.814 | 29.60 | 28.90 |
| O23 | 18 | P1 | 28.45 | 4.558 | 29.63 | 28.75 |
| O24 | 18 | P1 | 28.50 | 4.554 | 30.14 | 28.76 |
| O25 | 18 | Pm | 29.00 | 4.854 | 30.37 | 32.82 |
| O26 | 18 | Pm | 28.60 | 4.552 | 31.55 | 32.31 |
| O27 | 18 | Pm | 28.55 | 4.525 | 31.58 | 31.77 |
| O28 | 18 | P1 | 28.68 | 4.657 | 31.86 | 31.70 |
| O29 | 18 | Pm | 28.67 | 4.597 | 31.92 | 31.32 |
| O30 | 18 | P1 | 28.67 | 4.645 | 32.53 | 33.53 |
| O31 | 18 | Pm | 28.74 | 4.442 | 33.16 | 34.96 |
| O32 | 18 | P1 | 28.59 | 4.636 | 33.97 | 31.21 |
| O33 | 18 | Pm | 28.64 | 4.581 | 34.18 | 33.20 |
| O34 | 18 | P1 | 28.59 | 4.727 | 34.68 | 35.16 |
| O35 | 18 | P1 | 28.69 | 4.748 | 35.77 | 33.56 |
| O36 | 9 | Pm | 29.29 | 5.067 | 36.42 | 42.01 |
| O37 | 18 | Pm | 28.71 | 4.675 | 36.81 | 36.09 |
| O38 | 18 | P1 | 28.68 | 4.464 | 37.72 | 37.74 |
| O39 | 18 | Pm | 28.55 | 4.510 | 37.78 | 36.53 |
| O40 | 9 | Amm2 | 28.80 | 4.945 | 39.44 | 39.32 |
| O41 | 18 | P1 | 28.58 | 4.409 | 39.78 | 36.74 |
| O42 | 18 | P1 | 28.65 | 4.432 | 39.83 | 39.32 |
| O43 | 18 | Pm | 28.51 | 4.305 | 40.09 | 39.34 |
| O44 | 18 | P1 | 28.61 | 4.511 | 40.62 | 39.47 |
| O45 | 18 | P1 | 28.64 | 4.395 | 41.19 | 40.13 |
| O46 | 18 | Pm | 29.24 | 4.816 | 42.53 | 46.22 |
| O47 | 18 | P1 | 28.52 | 4.253 | 42.73 | 41.17 |
| O48 | 18 | P1 | 28.84 | 4.630 | 46.37 | 44.45 |
| O49 | 18 | Pm | 28.95 | 4.692 | 47.61 | 45.15 |
| O50 | 9 | Pm | 29.20 | 4.773 | 48.53 | 50.77 |
| O51 | 18 | P1 | 29.03 | 4.673 | 49.84 | 47.58 |
| O52 | 9 | P1 | 28.86 | 4.591 | 50.23 | 53.16 |
| O53 | 18 | Pm | 28.88 | 4.505 | 50.64 | 47.31 |
| O54 | 9 | Amm2 | 29.90 | 5.203 | 62.11 | 69.27 |
| O55 | 9 | P3 | 28.89 | 4.555 | 86.70 | 80.88 |

## The lowest new orderings as DFT relaxed them

O3: a 4.569, b 8.047, c 13.834, α 89.9, β 90.0, γ 90.0
Cl 0.500 0.374 0.376
Br 0.500 0.749 0.506
Cl 0.500 0.367 0.631
Br 0.000 0.200 0.794
Cl 0.000 0.202 0.199
Br 0.000 0.092 0.507
Sr 0.000 0.485 0.505
Ba 0.500 0.005 0.327
Sr 0.500 0.004 0.673
Cl 0.500 0.871 0.872
Cl 0.500 0.249 0.992
Cl 0.500 0.876 0.119
Br 0.000 0.700 0.294
Br 0.000 0.696 0.709
Br 0.000 0.589 0.991
Sr 0.000 0.001 0.997
Sr 0.501 0.502 0.831
Ba 0.500 0.493 0.163
Energy 11.06 meV per atom.

O4: a 4.728, b 7.901, c 7.901, α 120.0, β 90.0, γ 90.0
Cl 0.502 0.262 0.000
Cl 0.502 0.738 0.738
Cl 0.502 0.000 0.262
Br 0.002 0.000 0.583
Br 0.002 0.583 0.000
Br 0.002 0.417 0.417
Ba 0.002 0.000 0.000
Sr 0.502 0.667 0.333
Sr 0.502 0.333 0.667
Energy 11.28 meV per atom.

O6: a 4.571, b 8.051, c 13.814, α 89.9, β 90.0, γ 90.0
Br 0.500 0.747 0.997
Cl 0.500 0.613 0.624
Cl 0.500 0.130 0.875
Br 0.000 0.297 0.703
Br 0.000 0.404 0.996
Br 0.000 0.786 0.794
Sr 0.000 0.010 0.000
Sr 0.500 0.492 0.828
Ba 0.500 0.993 0.664
Cl 0.500 0.246 0.492
Cl 0.500 0.120 0.130
Cl 0.500 0.630 0.378
Br 0.000 0.805 0.210
Br 0.000 0.906 0.493
Cl 0.000 0.290 0.298
Sr 0.000 0.493 0.496
Sr 0.500 0.001 0.332
Ba 0.500 0.491 0.174
Energy 11.67 meV per atom.

O7: a 7.994, b 9.152, c 9.221, α 119.8, β 115.5, γ 90.1
Cl 0.008 0.882 0.259
Cl 0.247 0.748 0.997
Br 0.742 0.625 0.755
Br 0.402 0.709 0.414
Cl 0.014 0.300 0.600
Br 0.583 0.997 0.991
Sr 0.002 0.006 0.005
Ba 0.670 0.923 0.339
Sr 0.316 0.578 0.667
Cl 0.008 0.377 0.257
Cl 0.243 0.245 0.990
Cl 0.745 0.131 0.756
Br 0.400 0.205 0.412
Br 0.008 0.799 0.597
Br 0.585 0.497 0.995
Sr 0.007 0.499 0.005
Ba 0.663 0.411 0.327
Sr 0.328 0.086 0.665
Energy 12.98 meV per atom.

O9: a 7.963, b 9.259, c 12.217, α 95.3, β 109.0, γ 64.5
Cl 0.585 0.673 0.587
Cl 0.000 0.002 0.741
Br 0.244 0.499 0.508
Br 0.738 0.676 0.341
Cl 0.531 0.057 0.530
Br 0.064 0.939 0.471
Sr 0.332 0.673 0.337
Sr 0.381 0.953 0.714
Sr 0.923 0.741 0.609
Cl 0.910 0.339 0.912
Cl 0.335 0.660 0.092
Cl 0.573 0.168 0.818
Cl 0.076 0.318 0.664
Br 0.855 0.731 0.856
Br 0.386 0.619 0.802
Sr 0.680 0.333 0.670
Ba 0.723 0.611 0.060
Ba 0.276 0.389 0.937
Cl 0.260 0.000 0.259
Br 0.673 0.330 0.416
Cl 0.918 0.833 0.178
Br 0.418 0.001 0.999
Br 0.199 0.386 0.202
Br 0.728 0.268 0.140
Ba 1.000 0.999 1.000
Sr 0.076 0.262 0.397
Sr 0.610 0.050 0.280
Energy 20.45 meV per atom.

O11: a 7.991, b 9.250, c 12.217, α 79.3, β 70.8, γ 64.3
Cl 0.005 0.331 0.925
Cl 0.745 0.162 0.835
Cl 0.263 0.992 0.748
Br 0.589 0.608 0.806
Br 0.001 0.396 0.197
Br 0.414 0.995 0.991
Sr 0.011 0.995 0.990
Sr 0.337 0.387 0.941
Sr 0.671 0.949 0.721
Cl 0.001 0.684 0.580
Cl 0.736 0.518 0.505
Cl 0.249 0.342 0.415
Br 0.586 0.941 0.477
Br 0.010 0.721 0.856
Cl 0.413 0.337 0.674
Ba 0.006 0.335 0.669
Sr 0.326 0.729 0.612
Ba 0.663 0.285 0.401
Br 0.996 0.998 0.248
Br 0.755 0.823 0.158
Cl 0.257 0.659 0.079
Br 0.592 0.275 0.130
Cl 0.997 0.063 0.536
Br 0.407 0.667 0.334
Sr 0.004 0.660 0.334
Ba 0.332 0.060 0.281
Sr 0.661 0.601 0.051
Energy 22.85 meV per atom.

O13: a 4.559, b 8.004, c 8.045, α 119.5, β 90.0, γ 90.0
Cl 0.498 0.245 0.989
Cl 0.498 0.009 0.255
Br 0.498 0.743 0.751
Cl 0.998 0.398 0.403
Br 0.998 0.584 0.991
Br 0.998 0.011 0.593
Sr 0.998 0.017 0.017
Sr 0.498 0.321 0.656
Ba 0.498 0.656 0.323
Energy 23.59 meV per atom.

O14: a 4.555, b 8.131, c 8.031, α 120.8, β 90.0, γ 90.0
Br 0.498 0.245 0.987
Cl 0.498 0.007 0.255
Cl 0.498 0.742 0.753
Br 0.998 0.402 0.414
Br 0.998 0.588 0.988
Cl 0.998 0.997 0.586
Sr 0.998 0.987 0.995
Sr 0.499 0.332 0.657
Ba 0.498 0.684 0.345
Energy 23.80 meV per atom.

O15: a 8.015, b 9.125, c 9.211, α 119.7, β 115.1, γ 90.0
Cl 0.249 0.749 0.990
Cl 0.013 0.380 0.255
Br 0.745 0.629 0.751
Br 0.402 0.205 0.411
Br 0.585 0.495 0.990
Br 0.015 0.297 0.595
Sr 0.022 0.507 0.014
Sr 0.326 0.586 0.660
Ba 0.662 0.408 0.318
Cl 0.250 0.241 0.990
Cl 0.012 0.875 0.255
Br 0.745 0.122 0.752
Cl 0.400 0.702 0.404
Cl 0.592 0.000 0.001
Br 0.013 0.797 0.594
Sr 0.008 0.007 0.013
Sr 0.326 0.074 0.660
Ba 0.662 0.910 0.318
Energy 24.01 meV per atom.

O16: a 4.563, b 8.000, c 14.026, α 89.4, β 90.0, γ 90.0
Br 0.500 0.382 0.369
Cl 0.500 0.749 0.508
Cl 0.500 0.381 0.631
Cl 0.000 0.209 0.798
Br 0.000 0.210 0.192
Br 0.000 0.096 0.505
Sr 0.000 0.509 0.504
Ba 0.500 0.982 0.335
Ba 0.500 0.005 0.672
Cl 0.500 0.864 0.875
Cl 0.500 0.247 0.991
Br 0.500 0.860 0.121
Cl 0.000 0.711 0.303
Br 0.000 0.694 0.711
Br 0.000 0.580 0.994
Sr 0.000 0.003 0.988
Sr 0.500 0.492 0.832
Sr 0.500 0.483 0.156
Energy 24.16 meV per atom.

O17: a 7.992, b 9.146, c 9.208, α 119.8, β 114.5, γ 90.0
Cl 0.991 0.624 0.248
Cl 0.752 0.757 0.514
Br 0.267 0.874 0.748
Br 0.598 0.293 0.094
Br 0.999 0.710 0.907
Cl 0.400 0.001 0.480
Sr 0.996 0.993 0.487
Ba 0.341 0.595 0.190
Sr 0.691 0.925 0.850
Cl 0.005 0.123 0.246
Cl 0.745 0.242 0.485
Br 0.244 0.374 0.749
Br 0.598 0.802 0.094
Br 0.999 0.197 0.907
Cl 0.400 0.479 0.480
Sr 0.996 0.494 0.487
Sr 0.340 0.090 0.180
Ba 0.668 0.411 0.821
Energy 24.81 meV per atom.

O18: a 4.554, b 8.102, c 13.855, α 90.1, β 90.0, γ 90.0
Cl 0.500 0.359 0.378
Br 0.501 0.751 0.495
Cl 0.500 0.366 0.620
Br 0.000 0.195 0.788
Br 1.000 0.190 0.212
Cl 0.001 0.091 0.500
Sr 0.001 0.480 0.497
Sr 0.498 0.002 0.333
Sr 0.501 0.007 0.662
Cl 0.500 0.880 0.870
Br 0.500 0.248 0.002
Cl 0.500 0.877 0.130
Cl 0.001 0.700 0.297
Br 0.000 0.711 0.698
Br 0.000 0.597 0.001
Sr 0.000 0.987 0.999
Ba 0.500 0.506 0.827
Ba 0.500 0.509 0.177
Energy 25.55 meV per atom.

O19: a 8.040, b 9.140, c 9.276, α 119.6, β 116.1, γ 90.0
Br 0.263 0.763 0.013
Br 0.991 0.377 0.249
Cl 0.759 0.622 0.741
Br 0.417 0.206 0.409
Br 0.595 0.500 0.004
Br 0.993 0.291 0.587
Sr 0.996 0.495 0.990
Ba 0.348 0.594 0.674
Sr 0.657 0.410 0.329
Cl 0.254 0.247 0.004
Cl 0.991 0.870 0.242
Cl 0.752 0.120 0.742
Br 0.418 0.699 0.401
Cl 0.598 0.002 0.998
Cl 0.990 0.799 0.587
Sr 0.987 0.996 0.988
Ba 0.333 0.076 0.666
Sr 0.689 0.916 0.347
Energy 26.55 meV per atom.

O20: a 4.655, b 8.097, c 13.748, α 90.1, β 90.0, γ 90.0
Cl 0.000 0.741 0.022
Br 0.000 0.634 0.623
Br 0.000 0.112 0.877
Br 0.500 0.278 0.696
Br 0.500 0.404 0.011
Br 0.500 0.791 0.805
Sr 0.500 0.984 0.016
Ba 0.000 0.504 0.842
Sr 0.000 0.009 0.658
Cl 0.000 0.234 0.484
Cl 0.000 0.125 0.130
Cl 0.000 0.631 0.358
Cl 0.500 0.829 0.215
Br 0.500 0.913 0.492
Cl 0.500 0.312 0.280
Ba 0.500 0.490 0.483
Sr 0.000 0.987 0.324
Sr 0.000 0.479 0.170
Energy 28.95 meV per atom.

O21: a 4.639, b 7.960, c 14.131, α 87.2, β 90.0, γ 90.0
Cl 0.500 0.355 0.377
Cl 0.500 0.733 0.487
Br 0.500 0.344 0.632
Cl 0.000 0.267 0.821
Cl 0.000 0.196 0.215
Br 0.000 0.071 0.493
Sr 0.000 0.484 0.494
Sr 0.500 0.998 0.326
Sr 0.500 0.959 0.641
Br 0.500 0.887 0.855
Cl 0.500 0.267 0.009
Cl 0.500 0.884 0.133
Br 0.000 0.705 0.298
Br 0.000 0.698 0.689
Br 0.000 0.601 0.004
Ba 0.000 0.018 0.002
Sr 0.500 0.488 0.838
Ba 0.500 0.499 0.171
Energy 29.22 meV per atom.

O22: a 7.915, b 9.329, c 9.349, α 119.6, β 116.2, γ 90.2
Br 0.991 0.872 0.263
Cl 0.257 0.739 0.005
Cl 0.732 0.613 0.747
Br 0.419 0.719 0.420
Br 0.002 0.298 0.593
Br 0.576 0.998 0.993
Ba 0.004 0.993 0.990
Sr 0.653 0.932 0.347
Sr 0.334 0.602 0.690
Br 0.019 0.389 0.265
Cl 0.244 0.253 0.985
Cl 0.740 0.131 0.744
Cl 0.416 0.186 0.393
Cl 0.012 0.795 0.605
Br 0.582 0.490 0.985
Sr 0.994 0.495 0.990
Ba 0.658 0.422 0.339
Sr 0.336 0.090 0.676
Energy 29.60 meV per atom.

## Every temperature

Canonical Monte Carlo (mchammer), cooling 16 boxes of 4×4×12 cells with 1728 shared sites, for about 264 kept sweeps at each temperature. Energies are from the lowest ordering in DFT, and ± is the standard error over the boxes. Vibrations are left out. The random limit has 43.62 meV per atom (± 1.08 over refits, for its height over the lowest ordering's fitted energy), and an entropy of 0.6743 k per atom, from which the rest is integrated. Its error grows on cooling, and can take it below zero
| T (K) | Energy (meV/atom) | Heat capacity (k per shared site) | Entropy (k/atom) | Free energy (meV/atom) |
| --- | --- | --- | --- | --- |
| 40000 | 42.75 ± 0.03 | 0.000 ± 0.000 | 0.6741 | −2280.98 |
| 16000 | 41.55 ± 0.03 | 0.002 ± 0.000 | 0.6735 | −887.10 |
| 9000 | 39.94 ± 0.03 | 0.005 ± 0.000 | 0.6719 | −481.17 |
| 6000 | 38.09 ± 0.03 | 0.010 ± 0.000 | 0.6689 | −307.77 |
| 4000 | 35.54 ± 0.04 | 0.022 ± 0.001 | 0.6628 | −192.91 |
| 3000 | 32.96 ± 0.03 | 0.038 ± 0.001 | 0.6540 | −136.12 |
| 2400 | 30.65 ± 0.03 | 0.054 ± 0.001 | 0.6440 | −102.54 |
| 2000 | 28.51 ± 0.03 | 0.071 ± 0.003 | 0.6326 | −80.52 |
| 1700 | 26.23 ± 0.03 | 0.094 ± 0.003 | 0.6182 | −64.33 |
| 1450 | 23.92 ± 0.03 | 0.135 ± 0.005 | 0.6011 | −51.18 |
| 1200 | 20.88 ± 0.02 | 0.149 ± 0.004 | 0.5742 | −38.50 |
| 1050 | 18.65 ± 0.03 | 0.182 ± 0.006 | 0.5511 | −31.21 |
| 900 | 16.03 ± 0.03 | 0.224 ± 0.006 | 0.5197 | −24.28 |
| 780 | 13.65 ± 0.02 | 0.258 ± 0.005 | 0.4866 | −19.06 |
| 680 | 11.36 ± 0.02 | 0.273 ± 0.008 | 0.4502 | −15.02 |
| 666 | 11.01 ± 0.01 | 0.267 ± 0.004 | 0.4441 | −14.48 |
| 641 | 10.42 ± 0.01 | 0.293 ± 0.005 | 0.4336 | −13.53 |
| 615 | 9.78 ± 0.01 | 0.292 ± 0.005 | 0.4217 | −12.57 |
| 600 | 9.39 ± 0.01 | 0.287 ± 0.005 | 0.4144 | −12.03 |
| 564 | 8.49 ± 0.01 | 0.301 ± 0.004 | 0.3964 | −10.77 |
| 538 | 7.81 ± 0.01 | 0.309 ± 0.005 | 0.3819 | −9.90 |
| 520 | 7.31 ± 0.01 | 0.301 ± 0.006 | 0.3712 | −9.32 |
| 487 | 6.47 ± 0.01 | 0.308 ± 0.006 | 0.3517 | −8.29 |
| 461 | 5.79 ± 0.01 | 0.297 ± 0.008 | 0.3350 | −7.52 |
| 450 | 5.51 ± 0.02 | 0.295 ± 0.006 | 0.3280 | −7.20 |
| 436 | 5.15 ± 0.01 | 0.292 ± 0.005 | 0.3184 | −6.81 |
| 410 | 4.46 ± 0.01 | 0.292 ± 0.009 | 0.2995 | −6.12 |
| 390 | 4.01 ± 0.02 | 0.278 ± 0.009 | 0.2866 | −5.62 |
| 340 | 2.84 ± 0.02 | 0.237 ± 0.010 | 0.2491 | −4.46 |
| 300 | 2.06 ± 0.03 | 0.202 ± 0.017 | 0.2208 | −3.64 |
| 260 | 1.37 ± 0.02 | 0.153 ± 0.011 | 0.1919 | −2.93 |
| 225 | 0.96 ± 0.02 | 0.085 ± 0.007 | 0.1720 | −2.38 |
| 195 | 0.76 ± 0.02 | 0.052 ± 0.004 | 0.1610 | −1.95 |
| 170 | 0.63 ± 0.02 | 0.039 ± 0.004 | 0.1525 | −1.61 |
| 145 | 0.51 ± 0.01 | 0.044 ± 0.004 | 0.1440 | −1.29 |
| 125 | 0.44 ± 0.01 | 0.044 ± 0.002 | 0.1375 | −1.05 |
| 105 | 0.32 ± 0.01 | 0.081 ± 0.003 | 0.1252 | −0.82 |
| 90 | 0.17 ± 0.00 | 0.120 ± 0.006 | 0.1080 | −0.67 |
| 75 | −0.11 ± 0.01 | 0.229 ± 0.029 | 0.0680 | −0.55 |
| 62 | −0.32 ± 0.01 | 0.115 ± 0.012 | 0.0320 | −0.49 |
| 50 | −0.41 ± 0.00 | 0.043 ± 0.005 | 0.0130 | −0.47 |
| 40 | −0.44 ± 0.00 | 0.017 ± 0.004 | 0.0045 | −0.46 |

Order of Cl/Br in those boxes. α is the Warren–Cowley parameter of a shell, with its number of neighbours: negative where unlike neighbours are commoner than by chance. The strongest wave's share of the occupations' variance, and the correlation beyond a quarter of the box along each axis (a root mean square), are near 0 without long-range order. Both leave out the order that comes from each element's preference for kinds of site, which the next table has, so they are also 0 in a crystal that is fully ordered in that way
| T (K) | α at 3.55 Å (2) | α at 3.57 Å (1) | α at 3.67 Å (4) | α at 4.22 Å (2) | α at 4.61 Å (2) | Strongest wave | Far along a | Far along b | Far along c |
| --- | --- | --- | --- | --- | --- | --- | --- | --- | --- |
| 40000 | 0.000 | −0.001 | −0.001 | 0.002 | −0.001 | 0.024 | 0.03 | 0.03 | 0.03 |
| 16000 | −0.003 | −0.001 | 0.000 | 0.005 | 0.005 | 0.024 | 0.03 | 0.03 | 0.03 |
| 9000 | −0.005 | 0.003 | −0.004 | 0.009 | 0.007 | 0.024 | 0.03 | 0.03 | 0.03 |
| 6000 | −0.013 | 0.012 | −0.010 | 0.017 | 0.015 | 0.024 | 0.03 | 0.03 | 0.03 |
| 4000 | −0.029 | 0.030 | −0.025 | 0.033 | 0.036 | 0.023 | 0.03 | 0.03 | 0.03 |
| 3000 | −0.052 | 0.051 | −0.047 | 0.058 | 0.054 | 0.023 | 0.03 | 0.03 | 0.03 |
| 2400 | −0.077 | 0.080 | −0.069 | 0.085 | 0.082 | 0.022 | 0.03 | 0.03 | 0.03 |
| 2000 | −0.107 | 0.108 | −0.100 | 0.117 | 0.113 | 0.021 | 0.03 | 0.03 | 0.03 |
| 1700 | −0.140 | 0.140 | −0.133 | 0.150 | 0.148 | 0.021 | 0.03 | 0.03 | 0.03 |
| 1450 | −0.189 | 0.188 | −0.179 | 0.198 | 0.194 | 0.020 | 0.03 | 0.03 | 0.03 |
| 1200 | −0.255 | 0.256 | −0.246 | 0.265 | 0.262 | 0.018 | 0.02 | 0.02 | 0.02 |
| 1050 | −0.311 | 0.313 | −0.300 | 0.321 | 0.317 | 0.017 | 0.02 | 0.02 | 0.02 |
| 900 | −0.385 | 0.384 | −0.377 | 0.395 | 0.391 | 0.015 | 0.02 | 0.02 | 0.02 |
| 780 | −0.460 | 0.460 | −0.454 | 0.469 | 0.466 | 0.013 | 0.02 | 0.02 | 0.02 |
| 680 | −0.542 | 0.540 | −0.535 | 0.548 | 0.546 | 0.011 | 0.01 | 0.01 | 0.01 |
| 666 | −0.554 | 0.552 | −0.547 | 0.561 | 0.559 | 0.011 | 0.01 | 0.01 | 0.01 |
| 641 | −0.576 | 0.576 | −0.570 | 0.582 | 0.581 | 0.010 | 0.01 | 0.01 | 0.01 |
| 615 | −0.601 | 0.600 | −0.595 | 0.606 | 0.605 | 0.010 | 0.01 | 0.01 | 0.01 |
| 600 | −0.616 | 0.615 | −0.611 | 0.622 | 0.620 | 0.009 | 0.01 | 0.01 | 0.01 |
| 564 | −0.652 | 0.651 | −0.647 | 0.656 | 0.655 | 0.008 | 0.01 | 0.01 | 0.01 |
| 538 | −0.681 | 0.680 | −0.676 | 0.684 | 0.683 | 0.008 | 0.01 | 0.01 | 0.01 |
| 520 | −0.700 | 0.700 | −0.696 | 0.704 | 0.703 | 0.007 | 0.01 | 0.01 | 0.01 |
| 487 | −0.736 | 0.735 | −0.733 | 0.739 | 0.738 | 0.006 | 0.01 | 0.01 | 0.01 |
| 461 | −0.766 | 0.765 | −0.763 | 0.768 | 0.768 | 0.006 | 0.01 | 0.01 | 0.01 |
| 450 | −0.778 | 0.777 | −0.776 | 0.780 | 0.780 | 0.005 | 0.01 | 0.01 | 0.01 |
| 436 | −0.794 | 0.794 | −0.792 | 0.796 | 0.796 | 0.005 | 0.01 | 0.01 | 0.01 |
| 410 | −0.825 | 0.825 | −0.824 | 0.827 | 0.826 | 0.004 | 0.01 | 0.01 | 0.01 |
| 390 | −0.845 | 0.845 | −0.843 | 0.846 | 0.846 | 0.004 | 0.00 | 0.00 | 0.00 |
| 340 | −0.899 | 0.899 | −0.899 | 0.900 | 0.900 | 0.002 | 0.00 | 0.00 | 0.00 |
| 300 | −0.934 | 0.934 | −0.934 | 0.935 | 0.935 | 0.001 | 0.00 | 0.00 | 0.00 |
| 260 | −0.966 | 0.966 | −0.966 | 0.966 | 0.966 | 0.001 | 0.00 | 0.00 | 0.00 |
| 225 | −0.984 | 0.984 | −0.984 | 0.984 | 0.984 | 0.000 | 0.00 | 0.00 | 0.00 |
| 195 | −0.991 | 0.991 | −0.991 | 0.991 | 0.991 | 0.000 | 0.00 | 0.00 | 0.00 |
| 170 | −0.995 | 0.995 | −0.995 | 0.995 | 0.995 | 0.000 | 0.00 | 0.00 | 0.00 |
| 145 | −0.998 | 0.998 | −0.998 | 0.998 | 0.998 | 0.000 | 0.00 | 0.00 | 0.00 |
| 125 | −0.998 | 0.998 | −0.998 | 0.998 | 0.998 | 0.000 | 0.00 | 0.00 | 0.00 |
| 105 | −0.999 | 0.999 | −0.999 | 0.999 | 0.999 | 0.000 | 0.00 | 0.00 | 0.00 |
| 90 | −1.000 | 1.000 | −1.000 | 1.000 | 1.000 | 0.000 | 0.00 | 0.00 | 0.00 |
| 75 | −1.000 | 1.000 | −1.000 | 1.000 | 1.000 | 0.000 | 0.00 | 0.00 | 0.00 |
| 62 | −1.000 | 1.000 | −1.000 | 1.000 | 1.000 | 0.000 | 0.00 | 0.00 | 0.00 |
| 50 | −1.000 | 1.000 | −1.000 | 1.000 | 1.000 | 0.000 | 0.00 | 0.00 | 0.00 |
| 40 | −1.000 | 1.000 | −1.000 | 1.000 | 1.000 | 0.000 | 0.00 | 0.00 | 0.00 |

Order of Sr/Ba in those boxes. α is the Warren–Cowley parameter of a shell, with its number of neighbours: negative where unlike neighbours are commoner than by chance. The strongest wave's share of the occupations' variance, and the correlation beyond a quarter of the box along each axis (a root mean square), are near 0 without long-range order. Both leave out the order that comes from each element's preference for kinds of site, which the next table has, so they are also 0 in a crystal that is fully ordered in that way
| T (K) | α at 4.61 Å (2) | α at 4.63 Å (2) | α at 5.17 Å (8) | α at 6.54 Å (4) | α at 8.02 Å (6) | Strongest wave | Far along a | Far along b | Far along c |
| --- | --- | --- | --- | --- | --- | --- | --- | --- | --- |
| 40000 | −0.003 | −0.006 | 0.002 | −0.005 | −0.002 | 0.031 | 0.05 | 0.04 | 0.04 |
| 16000 | −0.003 | −0.014 | 0.002 | −0.012 | 0.000 | 0.032 | 0.05 | 0.05 | 0.04 |
| 9000 | 0.000 | −0.020 | 0.008 | −0.019 | 0.000 | 0.031 | 0.05 | 0.04 | 0.04 |
| 6000 | 0.001 | −0.032 | 0.011 | −0.025 | −0.001 | 0.031 | 0.05 | 0.04 | 0.04 |
| 4000 | 0.007 | −0.044 | 0.016 | −0.033 | 0.003 | 0.031 | 0.04 | 0.04 | 0.04 |
| 3000 | 0.006 | −0.056 | 0.017 | −0.042 | 0.013 | 0.031 | 0.05 | 0.04 | 0.04 |
| 2400 | 0.015 | −0.069 | 0.019 | −0.049 | 0.017 | 0.032 | 0.05 | 0.05 | 0.04 |
| 2000 | 0.024 | −0.072 | 0.019 | −0.055 | 0.019 | 0.031 | 0.04 | 0.05 | 0.04 |
| 1700 | 0.035 | −0.078 | 0.018 | −0.058 | 0.025 | 0.031 | 0.04 | 0.04 | 0.04 |
| 1450 | 0.038 | −0.091 | 0.015 | −0.063 | 0.035 | 0.031 | 0.04 | 0.04 | 0.04 |
| 1200 | 0.050 | −0.100 | 0.013 | −0.067 | 0.043 | 0.031 | 0.04 | 0.04 | 0.04 |
| 1050 | 0.065 | −0.109 | 0.009 | −0.072 | 0.055 | 0.031 | 0.04 | 0.04 | 0.04 |
| 900 | 0.083 | −0.120 | 0.003 | −0.077 | 0.068 | 0.031 | 0.04 | 0.04 | 0.04 |
| 780 | 0.105 | −0.128 | −0.004 | −0.076 | 0.083 | 0.030 | 0.04 | 0.04 | 0.04 |
| 680 | 0.126 | −0.137 | −0.013 | −0.076 | 0.099 | 0.031 | 0.04 | 0.04 | 0.04 |
| 666 | 0.127 | −0.136 | −0.013 | −0.077 | 0.099 | 0.030 | 0.04 | 0.04 | 0.04 |
| 641 | 0.135 | −0.136 | −0.016 | −0.076 | 0.106 | 0.030 | 0.04 | 0.04 | 0.04 |
| 615 | 0.141 | −0.139 | −0.019 | −0.076 | 0.110 | 0.030 | 0.04 | 0.04 | 0.04 |
| 600 | 0.147 | −0.139 | −0.022 | −0.077 | 0.114 | 0.031 | 0.04 | 0.04 | 0.04 |
| 564 | 0.158 | −0.144 | −0.026 | −0.076 | 0.122 | 0.031 | 0.04 | 0.04 | 0.04 |
| 538 | 0.166 | −0.146 | −0.030 | −0.075 | 0.128 | 0.030 | 0.04 | 0.04 | 0.04 |
| 520 | 0.172 | −0.148 | −0.033 | −0.074 | 0.132 | 0.030 | 0.04 | 0.04 | 0.04 |
| 487 | 0.186 | −0.150 | −0.039 | −0.073 | 0.142 | 0.030 | 0.04 | 0.04 | 0.04 |
| 461 | 0.198 | −0.154 | −0.045 | −0.071 | 0.150 | 0.030 | 0.04 | 0.04 | 0.04 |
| 450 | 0.203 | −0.153 | −0.046 | −0.070 | 0.153 | 0.030 | 0.04 | 0.04 | 0.04 |
| 436 | 0.209 | −0.153 | −0.050 | −0.070 | 0.159 | 0.030 | 0.04 | 0.04 | 0.04 |
| 410 | 0.222 | −0.156 | −0.056 | −0.066 | 0.166 | 0.031 | 0.04 | 0.04 | 0.04 |
| 390 | 0.230 | −0.160 | −0.060 | −0.066 | 0.174 | 0.030 | 0.04 | 0.04 | 0.04 |
| 340 | 0.257 | −0.163 | −0.075 | −0.058 | 0.195 | 0.031 | 0.04 | 0.04 | 0.04 |
| 300 | 0.283 | −0.163 | −0.086 | −0.049 | 0.212 | 0.031 | 0.04 | 0.04 | 0.04 |
| 260 | 0.310 | −0.166 | −0.100 | −0.037 | 0.231 | 0.032 | 0.04 | 0.05 | 0.04 |
| 225 | 0.335 | −0.162 | −0.109 | −0.023 | 0.244 | 0.032 | 0.04 | 0.04 | 0.04 |
| 195 | 0.358 | −0.159 | −0.116 | −0.006 | 0.257 | 0.034 | 0.05 | 0.05 | 0.04 |
| 170 | 0.376 | −0.151 | −0.120 | 0.014 | 0.267 | 0.036 | 0.05 | 0.05 | 0.05 |
| 145 | 0.401 | −0.134 | −0.123 | 0.043 | 0.280 | 0.041 | 0.05 | 0.05 | 0.05 |
| 125 | 0.435 | −0.096 | −0.124 | 0.080 | 0.291 | 0.049 | 0.06 | 0.06 | 0.06 |
| 105 | 0.497 | −0.015 | −0.125 | 0.151 | 0.317 | 0.077 | 0.08 | 0.08 | 0.09 |
| 90 | 0.581 | 0.100 | −0.125 | 0.234 | 0.344 | 0.142 | 0.12 | 0.12 | 0.16 |
| 75 | 0.781 | 0.371 | −0.125 | 0.416 | 0.403 | 0.429 | 0.36 | 0.33 | 0.44 |
| 62 | 0.914 | 0.541 | −0.125 | 0.550 | 0.460 | 0.634 | 0.53 | 0.49 | 0.63 |
| 50 | 0.971 | 0.602 | −0.125 | 0.604 | 0.488 | 0.714 | 0.60 | 0.56 | 0.71 |
| 40 | 0.992 | 0.620 | −0.125 | 0.620 | 0.497 | 0.741 | 0.62 | 0.58 | 0.74 |

The three sizes side by side, as 2×2×6 / 4×4×6 / 4×4×12 cells, with about 2667 / 932 / 264 kept sweeps at each temperature. A larger box whose energy stays above a smaller one's may have fallen out of equilibrium, and its entropy is then too high
| T (K) | Energy (meV/atom) | Heat capacity (k per shared site) | Strongest wave of Cl/Br |
| --- | --- | --- | --- |
| 40000 | 42.76 / 42.75 / 42.75 | 0.00 / 0.00 / 0.00 | 0.14 / 0.04 / 0.02 |
| 16000 | 41.47 / 41.49 / 41.55 | 0.00 / 0.00 / 0.00 | 0.14 / 0.04 / 0.02 |
| 9000 | 39.84 / 39.93 / 39.94 | 0.00 / 0.00 / 0.00 | 0.14 / 0.04 / 0.02 |
| 6000 | 37.99 / 38.09 / 38.09 | 0.01 / 0.01 / 0.01 | 0.14 / 0.04 / 0.02 |
| 4000 | 35.46 / 35.49 / 35.54 | 0.02 / 0.02 / 0.02 | 0.14 / 0.04 / 0.02 |
| 3000 | 33.01 / 33.00 / 32.96 | 0.04 / 0.04 / 0.04 | 0.13 / 0.04 / 0.02 |
| 2400 | 30.60 / 30.61 / 30.65 | 0.05 / 0.06 / 0.05 | 0.13 / 0.04 / 0.02 |
| 2000 | 28.40 / 28.37 / 28.51 | 0.07 / 0.07 / 0.07 | 0.12 / 0.04 / 0.02 |
| 1700 | 26.17 / 26.25 / 26.23 | 0.10 / 0.10 / 0.09 | 0.12 / 0.04 / 0.02 |
| 1450 | 23.84 / 23.91 / 23.92 | 0.12 / 0.12 / 0.13 | 0.11 / 0.04 / 0.02 |
| 1200 | 20.86 / 20.89 / 20.88 | 0.16 / 0.16 / 0.15 | 0.10 / 0.03 / 0.02 |
| 1050 | 18.59 / 18.64 / 18.65 | 0.19 / 0.19 / 0.18 | 0.09 / 0.03 / 0.02 |
| 900 | 15.93 / 16.05 / 16.03 | 0.22 / 0.22 / 0.22 | 0.08 / 0.03 / 0.01 |
| 780 | 13.47 / 13.61 / 13.65 | 0.25 / 0.25 / 0.26 | 0.07 / 0.02 / 0.01 |
| 680 | 11.26 / 11.33 / 11.36 | 0.27 / 0.27 / 0.27 | 0.06 / 0.02 / 0.01 |
| 666 | 10.86 / 10.97 / 11.01 | 0.28 / 0.28 / 0.27 | 0.06 / 0.02 / 0.01 |
| 641 | 10.28 / 10.39 / 10.42 | 0.29 / 0.28 / 0.29 | 0.06 / 0.02 / 0.01 |
| 615 | 9.60 / 9.75 / 9.78 | 0.30 / 0.29 / 0.29 | 0.05 / 0.02 / 0.01 |
| 600 | 9.22 / 9.37 / 9.39 | 0.29 / 0.29 / 0.29 | 0.05 / 0.02 / 0.01 |
| 564 | 8.32 / 8.45 / 8.49 | 0.30 / 0.30 / 0.30 | 0.05 / 0.02 / 0.01 |
| 538 | 7.65 / 7.76 / 7.81 | 0.30 / 0.30 / 0.31 | 0.04 / 0.01 / 0.01 |
| 520 | 7.17 / 7.29 / 7.31 | 0.30 / 0.31 / 0.30 | 0.04 / 0.01 / 0.01 |
| 487 | 6.27 / 6.44 / 6.47 | 0.32 / 0.31 / 0.31 | 0.03 / 0.01 / 0.01 |
| 461 | 5.63 / 5.78 / 5.79 | 0.30 / 0.31 / 0.30 | 0.03 / 0.01 / 0.01 |
| 450 | 5.32 / 5.46 / 5.51 | 0.30 / 0.30 / 0.30 | 0.03 / 0.01 / 0.01 |
| 436 | 4.98 / 5.11 / 5.15 | 0.30 / 0.29 / 0.29 | 0.02 / 0.01 / 0.00 |
| 410 | 4.33 / 4.48 / 4.46 | 0.30 / 0.29 / 0.29 | 0.02 / 0.01 / 0.00 |
| 390 | 3.83 / 3.97 / 4.01 | 0.29 / 0.28 / 0.28 | 0.02 / 0.01 / 0.00 |
| 340 | 2.68 / 2.81 / 2.84 | 0.25 / 0.26 / 0.24 | 0.01 / 0.00 / 0.00 |
| 300 | 1.85 / 1.97 / 2.06 | 0.21 / 0.20 / 0.20 | 0.00 / 0.00 / 0.00 |
| 260 | 1.17 / 1.35 / 1.37 | 0.16 / 0.16 / 0.15 | 0.00 / 0.00 / 0.00 |
| 225 | 0.83 / 0.94 / 0.96 | 0.08 / 0.13 / 0.08 | 0.00 / 0.00 / 0.00 |
| 195 | 0.66 / 0.67 / 0.76 | 0.04 / 0.07 / 0.05 | 0.00 / 0.00 / 0.00 |
| 170 | 0.59 / 0.55 / 0.63 | 0.03 / 0.04 / 0.04 | 0.00 / 0.00 / 0.00 |
| 145 | 0.52 / 0.47 / 0.51 | 0.03 / 0.04 / 0.04 | 0.00 / 0.00 / 0.00 |
| 125 | 0.47 / 0.40 / 0.44 | 0.04 / 0.05 / 0.04 | 0.00 / 0.00 / 0.00 |
| 105 | 0.38 / 0.27 / 0.32 | 0.08 / 0.09 / 0.08 | 0.00 / 0.00 / 0.00 |
| 90 | 0.23 / 0.13 / 0.17 | 0.18 / 0.14 / 0.12 | 0.00 / 0.00 / 0.00 |
| 75 | −0.20 / −0.13 / −0.11 | 0.27 / 0.22 / 0.23 | 0.00 / 0.00 / 0.00 |
| 62 | −0.36 / −0.33 / −0.32 | 0.07 / 0.13 / 0.11 | 0.00 / 0.00 / 0.00 |
| 50 | −0.40 / −0.43 / −0.41 | 0.01 / 0.05 / 0.04 | 0.00 / 0.00 / 0.00 |
| 40 | −0.40 / −0.45 / −0.44 | 0.00 / 0.02 / 0.02 | 0.00 / 0.00 / 0.00 |
